# The defects' optical transitions: Si3Ge3C10Se2S2N20F20, polymorph S2

The nominal charges in Si3Ge3C10Se2S2N20F20 are Si +4, Ge +4, C +4, Se +4, S +4, N -3 and F -1.

Light moves an electron faster than the atoms can follow. So a defect absorbs at its level's distance from a band plus the energy by which its new charge then relaxes, and emits at that distance less the relaxation of its old one. Each of those relaxation energies needs one charge calculated with the atoms where the other charge had left them.

The supercell of 120 atoms, the settings of VASP's r²SCAN+rVV10, the formation energy and the crystal's chemical potentials are those of the native point defects. There the perfect cell's energy was −1021.2124 eV, and HSE06's band edges gave E_v = −0.027 eV and a gap of 1.07 eV.

In such a cell the atoms screen the old charge q′, and only the electrons screen the new one, q. A unit charge's images cost 0.4122 eV with the electronic permittivity (from a finite field in r²SCAN, with principal values of 2.16, 2.22 and 5.18) and 0.3525 eV with the static one, so the relaxed atoms hold a charge p = −q′(1 − 0.3525/0.4122). After Gake, Kumagai, Freysoldt and Oba, the correction is then the old charge's own, less 0.4122(q′ + p)², plus 0.4122(q + p)², less (q + p)C + (q − q′)C′. C is the constant by which the sudden change of potential at the far atoms differs from a point charge's, and C′ is the old charge's such constant, from its table. That point charge is put on the atom with the largest share of the orbital, if that is over a quarter, and otherwise on the defect. A transition's error bar has those two constants' scatter and the two states' change with k. Levels in the gap were taken with common defects first. The list needn't be complete, and some of its defects may be rare.

## The Se-on-Ge antisite (0/−1)

Among the native defects, the two relaxed states gave these values.

| State | E_defect − E_perfect (eV) | Far atoms' constant (V) | E_corr (eV) | E_f against the pure elements, at E_F = 0 (eV) |
|---|---|---|---|---|
| Se-on-Ge antisite at 0 | 2.511 | 0.000 | 0.000 | 2.88 |
| Se-on-Ge antisite at −1 | 2.808 | −0.055 | 0.297 | 3.50 |

At charge 0, with the atoms of charge −1, VASP ended with these iterations and levels, in eV.

```
       N       E                     dE             d eps       ncg     rms          rms(c)
...
DAV:  19    -0.101805564656E+04   -0.43038E-02   -0.49850E-03   672   0.147E-01    0.519E-01
DAV:  20    -0.101805540353E+04    0.24303E-03   -0.17223E-03   408   0.518E-02    0.486E-01
DAV:  21    -0.101805591479E+04   -0.51126E-03   -0.23807E-03   656   0.101E-01    0.697E-01
DAV:  22    -0.101805367044E+04    0.22444E-02   -0.49872E-04   432   0.385E-02    0.414E-01
DAV:  23    -0.101805515533E+04   -0.14849E-02   -0.22807E-04   416   0.346E-02    0.358E-01
DAV:  24    -0.101805513750E+04    0.17830E-04   -0.23902E-04   376   0.167E-02
   1 F= -.10180551E+04 E0= -.10180459E+04  d E =-.185043E-01

  free  energy   TOTEN  =     -1018.05513750 eV
  energy  without entropy=    -1018.03663323  energy(sigma->0) =    -1018.04588536

 k-point     1 :       0.2300   -0.2720    0.5000
  band No.  band energies     occupation
    324      -2.4028      2.00000
    325      -1.9662      2.00000
    326      -1.6713      2.00000
    327      -1.4044      2.00000
    328      -1.2739      2.00000
    329      -0.3733      1.47137
    330      -0.3555      0.52863
    331       0.6588      0.00000
    332       0.7569      0.00000
    333       0.9042      0.00000
    334       1.6639      0.00000
    335       2.0121      0.00000
```

This single point took 8 min of wall time on 16 CPU cores. Its potentials at the atoms were these, and are compared with those of the old charge's relaxed cell. Its atoms are C 1 to 20, N 21 to 60, F 61 to 100, Si 101 to 106, S 107 to 110, Ge 111 to 115 and Se 116 to 120.

```
       1 -58.6074       2 -57.5333       3 -57.5928       4 -58.5517       5 -58.2015
       6 -57.9848       7 -58.1641       8 -60.3212       9 -57.4614      10 -59.3797
      11 -58.4858      12 -57.3969      13 -57.5823      14 -58.6334      15 -58.1926
      16 -58.0746      17 -58.2461      18 -60.1939      19 -57.5095      20 -59.4062
      21 -74.0457      22 -72.2262      23 -73.6155      24 -73.3380      25 -73.5862
      26 -73.3608      27 -74.0459      28 -73.3496      29 -74.4747      30 -73.1334
      31 -74.2888      32 -73.1131      33 -73.2730      34 -73.4551      35 -74.4454
      36 -73.4604      37 -73.6213      38 -73.4794      39 -73.2729      40 -72.9122
      41 -74.4102      42 -72.2580      43 -73.3564      44 -73.4324      45 -74.2856
      46 -73.2583      47 -74.4131      48 -73.2432      49 -74.2912      50 -73.1022
      51 -73.5870      52 -73.0818      53 -73.3282      54 -73.3586      55 -74.2813
      56 -73.4598      57 -73.3711      58 -73.4784      59 -73.3328      60 -72.9483
      61 -84.9218      62 -85.8645      63 -84.9765      64 -85.7706      65 -84.6817
      66 -85.0380      67 -84.7296      68 -85.7452      69 -84.0665      70 -83.7436
      71 -84.7559      72 -84.8791      73 -84.8240      74 -84.2779      75 -84.7980
      76 -84.5508      77 -85.2604      78 -86.7250      79 -84.9665      80 -85.7765
      81 -84.8452      82 -83.7961      83 -84.9299      84 -83.8434      85 -85.0621
      86 -84.9696      87 -84.3967      88 -82.9032      89 -84.1004      90 -83.7815
      91 -84.3798      92 -83.6529      93 -84.9027      94 -84.2723      95 -84.7651
      96 -84.3325      97 -85.1938      98 -86.7965      99 -84.9414     100 -83.8308
     101 -93.6842     102 -94.4562     103 -93.5429     104 -93.6216     105 -92.7181
     106 -93.5243     107 -95.2284     108 -96.2619     109 -95.1142     110 -96.1432
     111 -41.5367     112 -41.9737     113 -42.0522     114 -41.5221     115 -41.6864
     116 -63.7180     117 -63.4617     118 -65.5858     119 -64.1809     120 -63.4257
```

Here p = 0.145, and C = 0.221 V with a scatter of 0.389 V, so the correction is 0.297 − 0.4122 × (−0.855)² + 0.4122 × (0.145)² − (0.145)(0.221) − (+1)(−0.055) = +0.028 eV. Charge 0 then relaxes by (−1018.0459 + (0.028)) − (−1018.7016 + (0.000)) = 0.68 eV. At these atoms the hole is spread widely enough to count as a band's, so the defect's own relaxation energy may be larger than this.

At charge −1, with the atoms of charge 0, VASP ended with these iterations and levels, in eV.

```
       N       E                     dE             d eps       ncg     rms          rms(c)
DAV:   1    -0.101771125580E+04   -0.10177E+04   -0.16631E-02   920   0.991E-02    0.883E-01
DAV:   2    -0.101770826842E+04    0.29874E-02   -0.28223E-03   904   0.908E-02    0.101E+00
DAV:   3    -0.101770618245E+04    0.20860E-02   -0.64811E-04   784   0.333E-02    0.827E-01
DAV:   4    -0.101770691161E+04   -0.72916E-03   -0.10180E-03   784   0.277E-02
   1 F= -.10177069E+04 E0= -.10177012E+04  d E =-.114093E-01  mag=     1.0000

  free  energy   TOTEN  =     -1017.70691161 eV
  energy  without entropy=    -1017.69550228  energy(sigma->0) =    -1017.70120694

 spin component 1
 k-point     1 :       0.2300   -0.2720    0.5000
  band No.  band energies     occupation
    325      -1.7629      1.00000
    326      -1.4722      1.00000
    327      -0.9763      1.00000
    328      -0.7540      1.00000
    329      -0.0193      1.00000
    330       1.1676      0.62514
    331       1.1775      0.35060
    332       1.2000      0.02426
    333       1.5287      0.00000
    334       1.7943      0.00000
    335       2.4551      0.00000
    336       2.6703      0.00000
 spin component 2
 k-point     1 :       0.2300   -0.2720    0.5000
  band No.  band energies     occupation
    324      -1.8336      1.00000
    325      -1.7342      1.00000
    326      -1.4437      1.00000
    327      -0.8837      1.00000
    328      -0.6702      1.00000
    329       0.0190      1.00000
    330       1.3100      0.00000
    331       1.5202      0.00000
    332       1.6508      0.00000
    333       1.7457      0.00000
    334       1.8249      0.00000
    335       2.4630      0.00000
```

This single point took 21 min of wall time on 16 CPU cores. Its potentials at the atoms were these, and are compared with those of the old charge's relaxed cell. Its atoms are C 1 to 20, N 21 to 60, F 61 to 100, Si 101 to 106, S 107 to 110, Ge 111 to 115 and Se 116 to 120.

```
       1 -58.0436       2 -57.1160       3 -56.9912       4 -58.0840       5 -57.4985
       6 -57.2605       7 -57.5892       8 -59.2342       9 -56.8715      10 -59.2836
      11 -58.0178      12 -57.0810      13 -57.0322      14 -58.1060      15 -57.5546
      16 -57.2603      17 -57.6082      18 -59.1711      19 -56.9166      20 -59.2806
      21 -73.9613      22 -72.2123      23 -73.7878      24 -73.6539      25 -73.9214
      26 -73.6577      27 -73.9575      28 -73.6447      29 -74.1873      30 -73.3709
      31 -74.2359      32 -73.3508      33 -73.6952      34 -73.7020      35 -74.1730
      36 -73.3117      37 -73.7898      38 -73.3416      39 -73.7013      40 -72.7521
      41 -74.2490      42 -72.2121      43 -73.7432      44 -73.6855      45 -74.2231
      46 -73.6176      47 -74.2492      48 -73.6045      49 -74.2676      50 -73.3733
      51 -73.9388      52 -73.3549      53 -73.6768      54 -73.6701      55 -74.2410
      56 -73.3333      57 -73.7479      58 -73.3600      59 -73.6841      60 -72.7455
      61 -85.1724      62 -85.8031      63 -85.0809      64 -85.8892      65 -84.4816
      66 -85.0965      67 -84.8380      68 -85.8679      69 -84.0152      70 -83.4218
      71 -84.7997      72 -84.7650      73 -84.9265      74 -83.9907      75 -84.9730
      76 -84.6784      77 -85.1912      78 -86.0050      79 -85.0893      80 -85.8270
      81 -85.0141      82 -85.5359      83 -85.0642      84 -85.6706      85 -83.4624
      86 -84.9463      87 -84.7836      88 -85.6153      89 -83.9519      90 -83.6058
      91 -84.6901      92 -83.4039      93 -85.0592      94 -83.9000      95 -84.9599
      96 -84.6293      97 -85.0045      98 -86.0520      99 -85.0916     100 -85.7040
     101 -93.8032     102 -94.5404     103 -93.6675     104 -93.6478     105 -94.3315
     106 -93.6608     107 -94.3299     108 -95.8192     109 -94.3099     110 -95.7778
     111 -41.1609     112 -41.9487     113 -41.7597     114 -41.0662     115 -41.8757
     116 -63.1898     117 -63.0679     118 -65.3283     119 -63.4937     120 -63.3789
```

Here p = 0.000, and C = −0.173 V with a scatter of 0.202 V, so the correction is 0.000 − 0.4122 × (0.000)² + 0.4122 × (−1.000)² − (−1.000)(−0.173) − (−1)(0.000) = +0.239 eV. Charge −1 then relaxes by (−1017.7012 + (0.239)) − (−1018.4049 + (0.297)) = 0.65 eV. At these atoms the electron is spread widely enough to count as a band's, so the defect's own relaxation energy may be larger than this.

The level is the difference of the two formation energies, 3.50 − (2.88) = 0.62 eV above the valence band. A carrier spread out at the other charge's atoms, so the marked energies may be only bounds, with no band shape.

| The carrier comes from or goes to the | Zero-phonon line (eV) | Absorption (eV) | Emission (eV) | Width at 300 K (eV) |
|---|---|---|---|---|
| conduction band | 1.07 − 0.62 = 0.45 | 0.45 + 0.68 = 1.13 ± 0.22 or more | 0.45 − 0.65 = −0.20 ± 0.21 or less (so no light) |  |
| valence band | 0.62 | 0.62 + 0.65 = 1.27 ± 0.21 or more | 0.62 − 0.68 = −0.06 ± 0.22 or less (so no light) |  |

## The S-on-Ge antisite (0/−1)

Among the native defects, the two relaxed states gave these values.

| State | E_defect − E_perfect (eV) | Far atoms' constant (V) | E_corr (eV) | E_f against the pure elements, at E_F = 0 (eV) |
|---|---|---|---|---|
| S-on-Ge antisite at 0 | 9.228 | 0.000 | 0.000 | 3.32 |
| S-on-Ge antisite at −1 | 9.094 | −0.068 | 0.284 | 3.50 |

At charge 0, with the atoms of charge −1, VASP ended with these iterations and levels, in eV.

```
       N       E                     dE             d eps       ncg     rms          rms(c)
...
DAV:  14    -0.101160116810E+04    0.13978E-02   -0.10793E-03   584   0.109E-01    0.227E-01
DAV:  15    -0.101160555906E+04   -0.43910E-02   -0.43600E-03   664   0.145E-01    0.155E-01
DAV:  16    -0.101160603265E+04   -0.47360E-03   -0.37713E-04   448   0.475E-02    0.364E-01
DAV:  17    -0.101160507531E+04    0.95734E-03   -0.56638E-04   472   0.521E-02    0.505E-02
DAV:  18    -0.101160576834E+04   -0.69303E-03   -0.29223E-04   448   0.349E-02    0.734E-02
DAV:  19    -0.101160579283E+04   -0.24491E-04   -0.52095E-05   368   0.177E-02
   1 F= -.10116058E+04 E0= -.10115954E+04  d E =-.208200E-01

  free  energy   TOTEN  =     -1011.60579283 eV
  energy  without entropy=    -1011.58497285  energy(sigma->0) =    -1011.59538284

 k-point     1 :       0.2300   -0.2720    0.5000
  band No.  band energies     occupation
    324      -2.4762      2.00000
    325      -2.0578      2.00000
    326      -1.7582      2.00000
    327      -1.5189      2.00000
    328      -1.3666      2.00000
    329      -0.4891      1.31195
    330      -0.4778      0.68805
    331       0.7427      0.00000
    332       0.7956      0.00000
    333       0.8483      0.00000
    334       2.0266      0.00000
    335       2.1336      0.00000
```

This single point took 6 min of wall time on 16 CPU cores. Its potentials at the atoms were these, and are compared with those of the old charge's relaxed cell. Its atoms are C 1 to 20, N 21 to 60, F 61 to 100, Si 101 to 106, S 107 to 111, Ge 112 to 116 and Se 117 to 120.

```
       1 -58.7287       2 -57.6490       3 -57.7345       4 -58.6759       5 -58.0877
       6 -58.1581       7 -58.3158       8 -60.0989       9 -57.6149      10 -59.4599
      11 -58.6097      12 -57.5049      13 -57.7139      14 -58.7699      15 -58.2095
      16 -58.0748      17 -58.3931      18 -60.2372      19 -57.6491      20 -59.5072
      21 -74.0807      22 -72.3125      23 -73.6922      24 -73.3567      25 -73.6674
      26 -73.4148      27 -74.0874      28 -73.4070      29 -74.4616      30 -73.1725
      31 -74.1322      32 -73.1540      33 -73.2823      34 -73.4906      35 -74.4388
      36 -73.4580      37 -73.6978      38 -73.4751      39 -73.2829      40 -72.9904
      41 -74.4095      42 -72.3427      43 -73.3739      44 -73.4658      45 -74.1262
      46 -73.3038      47 -74.4112      48 -73.2915      49 -74.1242      50 -73.1358
      51 -73.6728      52 -73.1147      53 -73.3411      54 -73.3776      55 -74.1182
      56 -73.4441      57 -73.3877      58 -73.4664      59 -73.3461      60 -73.0734
      61 -84.8790      62 -85.7357      63 -84.9839      64 -85.8365      65 -84.7620
      66 -85.0424      67 -84.8284      68 -85.7737      69 -84.0542      70 -83.7648
      71 -84.8869      72 -84.8878      73 -84.8193      74 -84.2194      75 -84.7568
      76 -84.6758      77 -85.2118      78 -86.7767      79 -84.9149      80 -85.7942
      81 -84.8963      82 -83.4780      83 -84.9725      84 -83.4797      85 -85.8976
      86 -85.0088      87 -84.4067      88 -82.6911      89 -84.1429      90 -83.7798
      91 -84.4185      92 -82.9066      93 -84.8153      94 -84.3084      95 -84.8318
      96 -84.3729      97 -85.2439      98 -86.6242      99 -84.9708     100 -83.5375
     101 -93.6510     102 -94.4428     103 -93.5691     104 -93.6459     105 -92.3790
     106 -93.5652     107 -95.0599     108 -96.3650     109 -95.1569     110 -96.2498
     111 -97.5695     112 -41.5632     113 -42.0805     114 -42.0973     115 -41.5152
     116 -41.7565     117 -63.7166     118 -63.5453     119 -63.7065     120 -64.1786
```

Here p = 0.145, and C = 0.264 V with a scatter of 0.476 V, so the correction is 0.284 − 0.4122 × (−0.855)² + 0.4122 × (0.145)² − (0.145)(0.264) − (+1)(−0.068) = +0.021 eV. Charge 0 then relaxes by (−1011.5954 + (0.021)) − (−1011.9846 + (0.000)) = 0.41 eV. At these atoms the hole is spread widely enough to count as a band's, so the defect's own relaxation energy may be larger than this.

At charge −1, with the atoms of charge 0, VASP ended with these iterations and levels, in eV.

```
       N       E                     dE             d eps       ncg     rms          rms(c)
DAV:   1    -0.101099467710E+04   -0.10110E+04   -0.51736E-02   960   0.122E-01    0.128E+00
DAV:   2    -0.101098830356E+04    0.63735E-02   -0.59841E-03  1008   0.142E-01    0.134E+00
DAV:   3    -0.101098539720E+04    0.29064E-02   -0.10843E-03   784   0.402E-02    0.118E+00
DAV:   4    -0.101098531514E+04    0.82058E-04   -0.13389E-03   784   0.342E-02
   1 F= -.10109853E+04 E0= -.10109799E+04  d E =-.108662E-01  mag=     1.0000

  free  energy   TOTEN  =     -1010.98531514 eV
  energy  without entropy=    -1010.97444895  energy(sigma->0) =    -1010.97988205

 spin component 1
 k-point     1 :       0.2300   -0.2720    0.5000
  band No.  band energies     occupation
    325      -1.7767      1.00000
    326      -1.4887      1.00000
    327      -0.9495      1.00000
    328      -0.6983      1.00000
    329      -0.0386      1.00000
    330       1.1666      0.68881
    331       1.1821      0.27341
    332       1.1987      0.03778
    333       1.6648      0.00000
    334       1.7637      0.00000
    335       2.4784      0.00000
    336       2.6834      0.00000
 spin component 2
 k-point     1 :       0.2300   -0.2720    0.5000
  band No.  band energies     occupation
    324      -1.7949      1.00000
    325      -1.7443      1.00000
    326      -1.4577      1.00000
    327      -0.8568      1.00000
    328      -0.6153      1.00000
    329       0.0048      1.00000
    330       1.3075      0.00000
    331       1.5834      0.00000
    332       1.6509      0.00000
    333       1.7561      0.00000
    334       1.8408      0.00000
    335       2.4858      0.00000
```

This single point took 18 min of wall time on 16 CPU cores. Its potentials at the atoms were these, and are compared with those of the old charge's relaxed cell. Its atoms are C 1 to 20, N 21 to 60, F 61 to 100, Si 101 to 106, S 107 to 111, Ge 112 to 116 and Se 117 to 120.

```
       1 -58.0204       2 -57.1180       3 -56.9854       4 -58.0918       5 -57.5108
       6 -57.2966       7 -57.5921       8 -59.2468       9 -56.8719      10 -59.3035
      11 -58.0031      12 -57.0876      13 -57.0182      14 -58.1126      15 -57.5385
      16 -57.2668      17 -57.6039      18 -59.2252      19 -56.9090      20 -59.3056
      21 -73.9904      22 -72.2302      23 -73.8039      24 -73.6690      25 -73.9458
      26 -73.6658      27 -73.9844      28 -73.6554      29 -74.1821      30 -73.3827
      31 -74.1608      32 -73.3639      33 -73.7182      34 -73.7199      35 -74.1673
      36 -73.3104      37 -73.8078      38 -73.3407      39 -73.7242      40 -72.7754
      41 -74.2181      42 -72.2326      43 -73.7788      44 -73.6997      45 -74.1449
      46 -73.6342      47 -74.2147      48 -73.6237      49 -74.1898      50 -73.3775
      51 -73.9644      52 -73.3601      53 -73.6941      54 -73.6891      55 -74.1703
      56 -73.3324      57 -73.7844      58 -73.3612      59 -73.7016      60 -72.7737
      61 -85.1468      62 -85.7628      63 -85.0607      64 -85.8911      65 -84.5147
      66 -85.1068      67 -84.8595      68 -85.8541      69 -83.9498      70 -83.4178
      71 -84.7989      72 -84.7630      73 -84.9479      74 -83.9885      75 -84.9797
      76 -84.7196      77 -85.1916      78 -86.0423      79 -85.0730      80 -85.8348
      81 -85.0217      82 -85.6393      83 -85.0596      84 -85.7598      85 -83.9802
      86 -84.9471      87 -84.7922      88 -85.7249      89 -83.9408      90 -83.5741
      91 -84.7174      92 -83.7381      93 -85.0669      94 -83.8981      95 -84.9767
      96 -84.6427      97 -84.9732      98 -86.0236      99 -85.0940     100 -85.7328
     101 -93.7967     102 -94.5318     103 -93.6592     104 -93.6535     105 -94.4173
     106 -93.6655     107 -94.2964     108 -95.8273     109 -94.3294     110 -95.7676
     111 -97.6226     112 -41.1670     113 -41.9650     114 -41.7438     115 -41.0574
     116 -41.8886     117 -63.1623     118 -63.0503     119 -63.6006     120 -63.4153
```

Here p = 0.000, and C = −0.177 V with a scatter of 0.193 V, so the correction is 0.000 − 0.4122 × (0.000)² + 0.4122 × (−1.000)² − (−1.000)(−0.177) − (−1)(0.000) = +0.236 eV. Charge −1 then relaxes by (−1010.9799 + (0.236)) − (−1012.1181 + (0.284)) = 1.09 eV. At these atoms the electron is spread widely enough to count as a band's, so the defect's own relaxation energy may be larger than this.

The level is the difference of the two formation energies, 3.50 − (3.32) = 0.18 eV above the valence band. No band shape: the two structures differ by up to 1.0 Å, by a rebuilding or a change of site, so absorption and emission needn't belong to one cycle. A carrier spread out at the other charge's atoms, so the marked energies may be only bounds, with no band shape.

| The carrier comes from or goes to the | Zero-phonon line (eV) | Absorption (eV) | Emission (eV) | Width at 300 K (eV) |
|---|---|---|---|---|
| conduction band | 1.07 − 0.18 = 0.89 | 0.89 + 0.41 = 1.30 ± 0.27 or more | 0.89 − 1.09 = −0.20 ± 0.20 or less (so no light) |  |
| valence band | 0.18 | 0.18 + 1.09 = 1.27 ± 0.20 or more | 0.18 − 0.41 = −0.23 ± 0.27 or less (so no light) |  |

## The S-on-Ge antisite (−1/−2)

Among the native defects, the two relaxed states gave these values.

| State | E_defect − E_perfect (eV) | Far atoms' constant (V) | E_corr (eV) | E_f against the pure elements, at E_F = 0 (eV) |
|---|---|---|---|---|
| S-on-Ge antisite at −1 | 9.094 | −0.068 | 0.284 | 3.50 |
| S-on-Ge antisite at −2 | 9.188 | −0.172 | 1.067 | 4.40 |

At charge −1, with the atoms of charge −2, VASP ended with these iterations and levels, in eV.

```
       N       E                     dE             d eps       ncg     rms          rms(c)
DAV:   1    -0.101212525012E+04   -0.10121E+04   -0.24618E-02   848   0.741E-02    0.851E-01
DAV:   2    -0.101212005121E+04    0.51989E-02   -0.31106E-03   896   0.988E-02    0.812E-01
DAV:   3    -0.101211940134E+04    0.64987E-03   -0.12563E-03   784   0.262E-02
   1 F= -.10121194E+04 E0= -.10121149E+04  d E =-.903180E-02  mag=     1.0000

  free  energy   TOTEN  =     -1012.11940134 eV
  energy  without entropy=    -1012.11036954  energy(sigma->0) =    -1012.11488544

 spin component 1
 k-point     1 :       0.2300   -0.2720    0.5000
  band No.  band energies     occupation
    325      -1.8413      1.00000
    326      -1.7047      1.00000
    327      -1.5352      1.00000
    328      -1.4266      1.00000
    329      -0.6011      1.00000
    330      -0.3179      1.00000
    331       0.6700      0.00000
    332       0.7555      0.00000
    333       1.0097      0.00000
    334       1.8848      0.00000
    335       2.0606      0.00000
    336       2.4681      0.00000
 spin component 2
 k-point     1 :       0.2300   -0.2720    0.5000
  band No.  band energies     occupation
    324      -1.7961      1.00000
    325      -1.7785      1.00000
    326      -1.6509      1.00000
    327      -1.4781      1.00000
    328      -1.4085      1.00000
    329      -0.1510      0.74770
    330      -0.1322      0.25230
    331       0.6721      0.00000
    332       0.8197      0.00000
    333       1.0762      0.00000
    334       1.9886      0.00000
    335       2.0631      0.00000
```

This single point took 52 min of wall time on 16 CPU cores. Its potentials at the atoms were these, and are compared with those of the old charge's relaxed cell. Its atoms are C 1 to 20, N 21 to 60, F 61 to 100, Si 101 to 106, S 107 to 111, Ge 112 to 116 and Se 117 to 120.

```
       1 -58.5126       2 -57.4702       3 -57.4842       4 -58.3229       5 -58.0103
       6 -57.9898       7 -57.9685       8 -60.0247       9 -57.3403      10 -59.2629
      11 -58.2033      12 -57.0702      13 -57.3375      14 -58.5264      15 -58.2406
      16 -58.1627      17 -58.0821      18 -60.2743      19 -57.2847      20 -59.3189
      21 -74.1694      22 -72.1357      23 -73.6755      24 -73.3321      25 -73.8983
      26 -73.4954      27 -74.1674      28 -73.4848      29 -74.5248      30 -73.3770
      31 -74.0038      32 -73.3570      33 -73.3378      34 -73.5950      35 -74.4975
      36 -73.6426      37 -73.6861      38 -73.6592      39 -73.3354      40 -72.7467
      41 -74.3163      42 -72.1451      43 -73.4315      44 -73.5749      45 -73.9984
      46 -73.3031      47 -74.3095      48 -73.2854      49 -74.1589      50 -73.2237
      51 -73.8995      52 -73.2055      53 -73.3448      54 -73.3411      55 -74.1693
      56 -73.5944      57 -73.4369      58 -73.6183      59 -73.3481      60 -72.9001
      61 -84.9263      62 -85.7065      63 -85.0575      64 -85.7797      65 -84.8755
      66 -85.1474      67 -84.7776      68 -85.6968      69 -84.0716      70 -83.9122
      71 -84.7705      72 -84.8906      73 -85.0584      74 -84.2625      75 -84.8945
      76 -84.6425      77 -85.3740      78 -86.8061      79 -85.0940      80 -85.8090
      81 -85.0909      82 -83.9864      83 -85.0742      84 -83.9859      85 -83.2323
      86 -85.2167      87 -83.4076      88 -83.8862      89 -84.2168      90 -83.6686
      91 -83.9610      92 -83.2228      93 -84.9795      94 -84.4088      95 -84.8735
      96 -83.8518      97 -85.4681      98 -86.5661      99 -85.0474     100 -83.9211
     101 -93.7907     102 -94.4216     103 -93.6392     104 -93.8681     105 -92.9021
     106 -93.6056     107 -95.0285     108 -96.1817     109 -95.1874     110 -95.9419
     111 -95.9752     112 -41.5166     113 -42.0156     114 -42.1445     115 -41.6601
     116 -41.2635     117 -63.7794     118 -63.5661     119 -63.2273     120 -63.8638
```

Here p = 0.290, and C = 0.174 V with a scatter of 0.265 V, so the correction is 1.067 − 0.4122 × (−1.710)² + 0.4122 × (−0.710)² − (−0.710)(0.174) − (+1)(−0.172) = +0.364 eV. Charge −1 then relaxes by (−1012.1149 + (0.364)) − (−1012.1181 + (0.284)) = 0.08 eV.

At charge −2, with the atoms of charge −1, VASP ended with these iterations and levels, in eV.

```
       N       E                     dE             d eps       ncg     rms          rms(c)
...
DAV:  10    -0.101113192820E+04   -0.84532E-02   -0.42241E-02   696   0.199E-01    0.111E+00
DAV:  11    -0.101113041881E+04    0.15094E-02   -0.16111E-01   744   0.177E-01    0.911E-01
DAV:  12    -0.101112707762E+04    0.33412E-02   -0.12152E-02   664   0.175E-01    0.505E-01
DAV:  13    -0.101112788896E+04   -0.81133E-03   -0.18447E-03   488   0.619E-02    0.266E-01
DAV:  14    -0.101112838760E+04   -0.49865E-03   -0.40122E-03   448   0.546E-02    0.826E-02
DAV:  15    -0.101112857481E+04   -0.18721E-03   -0.42494E-04   440   0.397E-02
   1 F= -.10111286E+04 E0= -.10111223E+04  d E =-.125962E-01

  free  energy   TOTEN  =     -1011.12857481 eV
  energy  without entropy=    -1011.11597865  energy(sigma->0) =    -1011.12227673

 k-point     1 :       0.2300   -0.2720    0.5000
  band No.  band energies     occupation
    325      -1.6355      2.00000
    326      -1.3861      2.00000
    327      -1.1193      2.00000
    328      -0.2872      2.00000
    329      -0.1476      2.00000
    330       1.0891      1.72921
    331       1.1206      0.25891
    332       1.1403      0.01188
    333       1.8396      0.00000
    334       2.3809      0.00000
    335       2.5702      0.00000
    336       2.6856      0.00000
```

This single point took 3 min of wall time on 16 CPU cores. Its potentials at the atoms were these, and are compared with those of the old charge's relaxed cell. Its atoms are C 1 to 20, N 21 to 60, F 61 to 100, Si 101 to 106, S 107 to 111, Ge 112 to 116 and Se 117 to 120.

```
       1 -58.2579       2 -57.3569       3 -57.1536       4 -58.2149       5 -56.8817
       6 -56.9273       7 -57.7121       8 -59.1315       9 -57.0026      10 -59.5250
      11 -58.0991      12 -57.1942      13 -57.1235      14 -58.3306      15 -57.7877
      16 -57.5780      17 -57.8255      18 -59.6040      19 -57.0467      20 -59.5808
      21 -73.7693      22 -72.4576      23 -74.1297      24 -73.9575      25 -73.5332
      26 -74.0519      27 -73.7792      28 -74.0384      29 -74.2816      30 -73.8252
      31 -74.0197      32 -73.8074      33 -73.6425      34 -74.0643      35 -74.2585
      36 -73.6382      37 -74.1361      38 -73.6632      39 -73.6434      40 -72.9778
      41 -74.1672      42 -72.4960      43 -73.7904      44 -74.0477      45 -74.0116
      46 -73.9388      47 -74.1590      48 -73.9210      49 -73.6948      50 -73.7328
      51 -73.5388      52 -73.7127      53 -73.6916      54 -73.9717      55 -73.7005
      56 -73.3964      57 -73.8045      58 -73.4314      59 -73.6976      60 -73.0727
      61 -85.4017      62 -85.7631      63 -85.3799      64 -86.0279      65 -84.4413
      66 -85.3385      67 -85.1747      68 -85.9712      69 -83.7017      70 -83.6706
      71 -85.1286      72 -84.7930      73 -85.2705      74 -83.7452      75 -85.2105
      76 -85.0337      77 -85.3721      78 -86.3528      79 -85.3074      80 -85.9127
      81 -85.3464      82 -83.3764      83 -85.4327      84 -83.5364      85 -84.7564
      86 -85.3385      87 -84.7461      88 -82.8007      89 -84.2239      90 -83.0894
      91 -84.6544      92 -82.5799      93 -85.2096      94 -84.0714      95 -85.3541
      96 -84.7169      97 -85.2492      98 -85.8538      99 -85.4331     100 -83.5073
     101 -94.0190     102 -94.6044     103 -93.9402     104 -93.9824     105 -92.3556
     106 -93.9897     107 -94.1137     108 -96.0117     109 -94.7019     110 -95.8526
     111 -95.7502     112 -40.6905     113 -42.2631     114 -41.8565     115 -41.3316
     116 -41.9300     117 -63.3723     118 -63.2209     119 -61.5081     120 -63.0336
```

Here p = 0.145, and C = −0.101 V with a scatter of 0.117 V, so the correction is 0.284 − 0.4122 × (−0.855)² + 0.4122 × (−1.855)² − (−1.855)(−0.101) − (−1)(−0.068) = +1.147 eV. Charge −2 then relaxes by (−1011.1223 + (1.147)) − (−1012.0240 + (1.067)) = 0.98 eV. At these atoms the electron is spread widely enough to count as a band's, so the defect's own relaxation energy may be larger than this.

One of the two relaxation energies, before or after its correction, is next to nothing or negative, so no band's shape is worked out.

## Limits

Only two points fix each parabola, so a large change of structure is described roughly. No transition's strength was calculated, nor the rate at which it would pass without light, so these are where bands would lie and not how bright they would be. An absorption above the gap would be hidden by the crystal's own. The error bars leave out the cell's size and the functional.
